# Tests for magnetic moments: NaB4SbF16

The nominal charges in NaB4SbF16 are Na +1, B +3, Sb +3 and F -1.

Our DFT code, spin-polarised r²SCAN, polymorph S1, seeded moments: parallel (some lines and columns)
Crystal: 44 atoms, lattice volume = 522.460 Å³
Starting moments: Σ|m| = 44 μB on 44 of 44 sites
SCF iter   1: F=-43167.297944 eV  dr2=2.82e1  M=0.000 μB ∫|m|=3.964 μB
SCF iter   2: F=-43173.244683 eV  dr2=1.27e1  M=0.000 μB ∫|m|=2.921 μB
SCF iter   9: F=-43177.201132 eV  dr2=1.32e-5  M=0.000 μB ∫|m|=0.159 μB
SCF iter  17: F=-43177.202225 eV  dr2=7.07e-11  M=0.000 μB ∫|m|=0.000 μB
SCF converged after 17 iterations
Magnetization: 0.0000 μB (148.0000 up, 148.0000 down)
Absolute magnetization: 0.0000 μB (∫|ρ↑−ρ↓|, with the PAW one-centre terms)
E sigma→0 (E₀):  -43177.202225 eV

Our DFT code, spin-polarised r²SCAN, polymorph S1, seeded moments: opposed 1 (some lines and columns)
Crystal: 44 atoms, lattice volume = 522.460 Å³
Starting moments: Σ|m| = 44 μB on 44 of 44 sites
SCF iter   1: F=-43166.114729 eV  dr2=2.80e1  M=0.000 μB ∫|m|=6.329 μB
SCF iter   2: F=-43172.475762 eV  dr2=1.27e1  M=0.000 μB ∫|m|=5.036 μB
SCF iter  10: F=-43177.202119 eV  dr2=1.89e-5  M=0.000 μB ∫|m|=0.045 μB
SCF iter  18: F=-43177.202225 eV  dr2=5.52e-12  M=0.000 μB ∫|m|=0.000 μB
SCF converged after 18 iterations
Magnetization: 0.0000 μB (148.0000 up, 148.0000 down)
Absolute magnetization: 0.0000 μB (∫|ρ↑−ρ↓|, with the PAW one-centre terms)
E sigma→0 (E₀):  -43177.202225 eV

Our DFT code, spin-polarised r²SCAN, polymorph S1, seeded moments: opposed 2 (some lines and columns)
Crystal: 44 atoms, lattice volume = 522.460 Å³
Starting moments: Σ|m| = 44 μB on 44 of 44 sites
SCF iter   1: F=-43166.304040 eV  dr2=2.80e1  M=0.000 μB ∫|m|=5.792 μB
SCF iter   2: F=-43172.611139 eV  dr2=1.27e1  M=0.000 μB ∫|m|=4.578 μB
SCF iter  10: F=-43177.202121 eV  dr2=2.10e-5  M=0.000 μB ∫|m|=0.043 μB
SCF iter  18: F=-43177.202225 eV  dr2=6.57e-12  M=0.000 μB ∫|m|=0.000 μB
SCF converged after 18 iterations
Magnetization: 0.0000 μB (148.0000 up, 148.0000 down)
Absolute magnetization: 0.0000 μB (∫|ρ↑−ρ↓|, with the PAW one-centre terms)
E sigma→0 (E₀):  -43177.202225 eV

Our DFT code, spin-polarised r²SCAN, polymorph S173, seeded moments: parallel (some lines and columns)
Crystal: 44 atoms, lattice volume = 548.036 Å³
Starting moments: Σ|m| = 44 μB on 44 of 44 sites
SCF iter   1: F=-43166.610848 eV  dr2=3.01e1  M=0.000 μB ∫|m|=3.992 μB
SCF iter   2: F=-43172.687264 eV  dr2=1.39e1  M=0.000 μB ∫|m|=2.957 μB
SCF iter   9: F=-43176.892321 eV  dr2=1.90e-5  M=0.000 μB ∫|m|=0.165 μB
SCF iter  17: F=-43176.893499 eV  dr2=8.42e-11  M=0.000 μB ∫|m|=0.000 μB
SCF converged after 17 iterations
Magnetization: 0.0000 μB (148.0000 up, 148.0000 down)
Absolute magnetization: 0.0000 μB (∫|ρ↑−ρ↓|, with the PAW one-centre terms)
E sigma→0 (E₀):  -43176.893499 eV

Our DFT code, spin-polarised r²SCAN, polymorph S173, seeded moments: opposed 1 (some lines and columns)
Crystal: 44 atoms, lattice volume = 548.036 Å³
Starting moments: Σ|m| = 44 μB on 44 of 44 sites
SCF iter   1: F=-43165.437573 eV  dr2=2.98e1  M=0.000 μB ∫|m|=6.534 μB
SCF iter   2: F=-43171.893178 eV  dr2=1.38e1  M=0.000 μB ∫|m|=5.224 μB
SCF iter  10: F=-43176.893396 eV  dr2=2.29e-5  M=0.000 μB ∫|m|=0.044 μB
SCF iter  18: F=-43176.893499 eV  dr2=9.80e-12  M=0.000 μB ∫|m|=0.000 μB
SCF converged after 18 iterations
Magnetization: 0.0000 μB (148.0000 up, 148.0000 down)
Absolute magnetization: 0.0000 μB (∫|ρ↑−ρ↓|, with the PAW one-centre terms)
E sigma→0 (E₀):  -43176.893499 eV

Our DFT code, spin-polarised r²SCAN, polymorph S173, seeded moments: opposed 2 (some lines and columns)
Crystal: 44 atoms, lattice volume = 548.036 Å³
Starting moments: Σ|m| = 44 μB on 44 of 44 sites
SCF iter   1: F=-43165.579346 eV  dr2=2.99e1  M=0.000 μB ∫|m|=6.173 μB
SCF iter   2: F=-43172.004143 eV  dr2=1.38e1  M=0.000 μB ∫|m|=4.896 μB
SCF iter  10: F=-43176.893430 eV  dr2=2.26e-5  M=0.000 μB ∫|m|=0.033 μB
SCF iter  18: F=-43176.893499 eV  dr2=9.09e-12  M=0.000 μB ∫|m|=0.000 μB
SCF converged after 18 iterations
Magnetization: 0.0000 μB (148.0000 up, 148.0000 down)
Absolute magnetization: 0.0000 μB (∫|ρ↑−ρ↓|, with the PAW one-centre terms)
E sigma→0 (E₀):  -43176.893499 eV

Our DFT code, spin-polarised r²SCAN, polymorph S182, seeded moments: parallel (some lines and columns)
Crystal: 44 atoms, lattice volume = 566.251 Å³
Starting moments: Σ|m| = 44 μB on 44 of 44 sites
SCF iter   1: F=-43166.684448 eV  dr2=3.04e1  M=0.000 μB ∫|m|=4.027 μB
SCF iter   2: F=-43172.626994 eV  dr2=1.41e1  M=0.000 μB ∫|m|=2.981 μB
SCF iter   9: F=-43176.861441 eV  dr2=1.89e-5  M=0.000 μB ∫|m|=0.169 μB
SCF iter  17: F=-43176.862639 eV  dr2=7.26e-11  M=0.000 μB ∫|m|=0.000 μB
SCF converged after 17 iterations
Magnetization: 0.0000 μB (148.0000 up, 148.0000 down)
Absolute magnetization: 0.0000 μB (∫|ρ↑−ρ↓|, with the PAW one-centre terms)
E sigma→0 (E₀):  -43176.862639 eV

Our DFT code, spin-polarised r²SCAN, polymorph S182, seeded moments: opposed 1 (some lines and columns)
Crystal: 44 atoms, lattice volume = 566.251 Å³
Starting moments: Σ|m| = 44 μB on 44 of 44 sites
SCF iter   1: F=-43165.432079 eV  dr2=3.02e1  M=0.000 μB ∫|m|=6.677 μB
SCF iter   2: F=-43171.808906 eV  dr2=1.41e1  M=0.000 μB ∫|m|=5.320 μB
SCF iter  10: F=-43176.862579 eV  dr2=2.62e-5  M=0.000 μB ∫|m|=0.029 μB
SCF iter  18: F=-43176.862639 eV  dr2=9.65e-12  M=0.000 μB ∫|m|=0.000 μB
SCF converged after 18 iterations
Magnetization: 0.0000 μB (148.0000 up, 148.0000 down)
Absolute magnetization: 0.0000 μB (∫|ρ↑−ρ↓|, with the PAW one-centre terms)
E sigma→0 (E₀):  -43176.862639 eV

Our DFT code, spin-polarised r²SCAN, polymorph S182, seeded moments: opposed 2 (some lines and columns)
Crystal: 44 atoms, lattice volume = 566.251 Å³
Starting moments: Σ|m| = 44 μB on 44 of 44 sites
SCF iter   1: F=-43165.660662 eV  dr2=3.03e1  M=0.000 μB ∫|m|=5.916 μB
SCF iter   2: F=-43171.976619 eV  dr2=1.41e1  M=0.000 μB ∫|m|=4.677 μB
SCF iter  10: F=-43176.862583 eV  dr2=2.71e-5  M=0.000 μB ∫|m|=0.027 μB
SCF iter  18: F=-43176.862639 eV  dr2=1.03e-11  M=0.000 μB ∫|m|=0.000 μB
SCF converged after 18 iterations
Magnetization: 0.0000 μB (148.0000 up, 148.0000 down)
Absolute magnetization: 0.0000 μB (∫|ρ↑−ρ↓|, with the PAW one-centre terms)
E sigma→0 (E₀):  -43176.862639 eV

Our DFT code, spin-polarised r²SCAN, polymorph S870, seeded moments: parallel (some lines and columns)
Crystal: 22 atoms, lattice volume = 286.498 Å³
Starting moments: Σ|m| = 22 μB on 22 of 22 sites
SCF iter   1: F=-21584.041093 eV  dr2=1.32e1  M=0.000 μB ∫|m|=1.991 μB
SCF iter   2: F=-21586.603546 eV  dr2=5.91e0  M=0.000 μB ∫|m|=1.488 μB
SCF iter   9: F=-21588.259248 eV  dr2=5.75e-6  M=0.000 μB ∫|m|=0.087 μB
SCF iter  17: F=-21588.259892 eV  dr2=2.82e-11  M=0.000 μB ∫|m|=0.000 μB
SCF converged after 17 iterations
Magnetization: 0.0000 μB (74.0000 up, 74.0000 down)
Absolute magnetization: 0.0000 μB (∫|ρ↑−ρ↓|, with the PAW one-centre terms)
E sigma→0 (E₀):  -21588.259892 eV

Our DFT code, spin-polarised r²SCAN, polymorph S870, seeded moments: opposed 1 (some lines and columns)
Crystal: 22 atoms, lattice volume = 286.498 Å³
Starting moments: Σ|m| = 22 μB on 22 of 22 sites
SCF iter   1: F=-21583.283745 eV  dr2=1.30e1  M=0.000 μB ∫|m|=3.691 μB
SCF iter   2: F=-21586.100317 eV  dr2=5.89e0  M=0.000 μB ∫|m|=2.954 μB
SCF iter  10: F=-21588.259852 eV  dr2=2.61e-6  M=0.000 μB ∫|m|=0.022 μB
SCF iter  18: F=-21588.259892 eV  dr2=4.43e-12  M=0.000 μB ∫|m|=0.000 μB
SCF converged after 18 iterations
Magnetization: 0.0000 μB (74.0000 up, 74.0000 down)
Absolute magnetization: 0.0000 μB (∫|ρ↑−ρ↓|, with the PAW one-centre terms)
E sigma→0 (E₀):  -21588.259892 eV

Our DFT code, spin-polarised r²SCAN, polymorph S870, seeded moments: opposed 2 (some lines and columns)
Crystal: 22 atoms, lattice volume = 286.498 Å³
Starting moments: Σ|m| = 22 μB on 22 of 22 sites
SCF iter   1: F=-21583.442108 eV  dr2=1.30e1  M=0.000 μB ∫|m|=3.278 μB
SCF iter   2: F=-21586.206402 eV  dr2=5.89e0  M=0.000 μB ∫|m|=2.609 μB
SCF iter  10: F=-21588.259855 eV  dr2=5.18e-6  M=0.000 μB ∫|m|=0.019 μB
SCF iter  18: F=-21588.259892 eV  dr2=1.09e-11  M=0.000 μB ∫|m|=0.000 μB
SCF converged after 18 iterations
Magnetization: 0.0000 μB (74.0000 up, 74.0000 down)
Absolute magnetization: 0.0000 μB (∫|ρ↑−ρ↓|, with the PAW one-centre terms)
E sigma→0 (E₀):  -21588.259892 eV

Our DFT code, spin-polarised r²SCAN, polymorph F1 (state F1-1), seeded moments: parallel (some lines and columns)
Crystal: 44 atoms, lattice volume = 531.584 Å³
Starting moments: Σ|m| = 44 μB on 44 of 44 sites
SCF iter   1: F=-43167.101623 eV  dr2=2.84e1  M=0.000 μB ∫|m|=3.976 μB
SCF iter   2: F=-43173.172513 eV  dr2=1.28e1  M=0.000 μB ∫|m|=2.927 μB
SCF iter   9: F=-43177.171558 eV  dr2=1.46e-5  M=0.000 μB ∫|m|=0.161 μB
SCF iter  17: F=-43177.172678 eV  dr2=7.14e-11  M=0.000 μB ∫|m|=0.000 μB
SCF converged after 17 iterations
Magnetization: 0.0000 μB (148.0000 up, 148.0000 down)
Absolute magnetization: 0.0000 μB (∫|ρ↑−ρ↓|, with the PAW one-centre terms)
E sigma→0 (E₀):  -43177.172678 eV

Our DFT code, spin-polarised r²SCAN, polymorph F1 (state F1-1), seeded moments: opposed 1 (some lines and columns)
Crystal: 44 atoms, lattice volume = 531.584 Å³
Starting moments: Σ|m| = 44 μB on 44 of 44 sites
SCF iter   1: F=-43165.821146 eV  dr2=2.82e1  M=0.000 μB ∫|m|=6.652 μB
SCF iter   2: F=-43172.337440 eV  dr2=1.27e1  M=0.000 μB ∫|m|=5.307 μB
SCF iter   9: F=-43177.169687 eV  dr2=2.05e-5  M=0.000 μB ∫|m|=0.260 μB
SCF iter  17: F=-43177.172678 eV  dr2=8.62e-11  M=0.000 μB ∫|m|=0.000 μB
SCF converged after 17 iterations
Magnetization: 0.0000 μB (148.0000 up, 148.0000 down)
Absolute magnetization: 0.0000 μB (∫|ρ↑−ρ↓|, with the PAW one-centre terms)
E sigma→0 (E₀):  -43177.172678 eV

Our DFT code, spin-polarised r²SCAN, polymorph F1 (state F1-1), seeded moments: opposed 2 (some lines and columns)
Crystal: 44 atoms, lattice volume = 531.584 Å³
Starting moments: Σ|m| = 44 μB on 44 of 44 sites
SCF iter   1: F=-43166.032300 eV  dr2=2.83e1  M=0.000 μB ∫|m|=5.901 μB
SCF iter   2: F=-43172.505106 eV  dr2=1.28e1  M=0.000 μB ∫|m|=4.663 μB
SCF iter  10: F=-43177.172570 eV  dr2=2.37e-5  M=0.000 μB ∫|m|=0.044 μB
SCF iter  18: F=-43177.172678 eV  dr2=6.03e-12  M=0.000 μB ∫|m|=0.000 μB
SCF converged after 18 iterations
Magnetization: 0.0000 μB (148.0000 up, 148.0000 down)
Absolute magnetization: 0.0000 μB (∫|ρ↑−ρ↓|, with the PAW one-centre terms)
E sigma→0 (E₀):  -43177.172678 eV

Our DFT code, spin-polarised r²SCAN, polymorph F2 (state F2-1), seeded moments: parallel (some lines and columns)
Crystal: 44 atoms, lattice volume = 543.179 Å³
Starting moments: Σ|m| = 44 μB on 44 of 44 sites
SCF iter   1: F=-43166.280077 eV  dr2=3.06e1  M=0.000 μB ∫|m|=3.998 μB
SCF iter   2: F=-43172.617559 eV  dr2=1.40e1  M=0.000 μB ∫|m|=2.954 μB
SCF iter   9: F=-43177.009443 eV  dr2=1.73e-5  M=0.000 μB ∫|m|=0.165 μB
SCF iter  17: F=-43177.010628 eV  dr2=9.43e-11  M=0.000 μB ∫|m|=0.000 μB
SCF converged after 17 iterations
Magnetization: 0.0000 μB (148.0000 up, 148.0000 down)
Absolute magnetization: 0.0000 μB (∫|ρ↑−ρ↓|, with the PAW one-centre terms)
E sigma→0 (E₀):  -43177.010628 eV

Our DFT code, spin-polarised r²SCAN, polymorph F2 (state F2-1), seeded moments: opposed 1 (some lines and columns)
Crystal: 44 atoms, lattice volume = 543.179 Å³
Starting moments: Σ|m| = 44 μB on 44 of 44 sites
SCF iter   1: F=-43165.117909 eV  dr2=3.03e1  M=0.000 μB ∫|m|=6.493 μB
SCF iter   2: F=-43171.840993 eV  dr2=1.39e1  M=0.000 μB ∫|m|=5.176 μB
SCF iter  10: F=-43177.010536 eV  dr2=2.15e-5  M=0.000 μB ∫|m|=0.041 μB
SCF iter  18: F=-43177.010628 eV  dr2=5.61e-12  M=0.000 μB ∫|m|=0.000 μB
SCF converged after 18 iterations
Magnetization: 0.0000 μB (148.0000 up, 148.0000 down)
Absolute magnetization: 0.0000 μB (∫|ρ↑−ρ↓|, with the PAW one-centre terms)
E sigma→0 (E₀):  -43177.010628 eV

Our DFT code, spin-polarised r²SCAN, polymorph F2 (state F2-1), seeded moments: opposed 2 (some lines and columns)
Crystal: 44 atoms, lattice volume = 543.179 Å³
Starting moments: Σ|m| = 44 μB on 44 of 44 sites
SCF iter   1: F=-43165.236544 eV  dr2=3.03e1  M=0.000 μB ∫|m|=6.062 μB
SCF iter   2: F=-43171.949420 eV  dr2=1.39e1  M=0.000 μB ∫|m|=4.796 μB
SCF iter  10: F=-43177.010531 eV  dr2=2.37e-5  M=0.000 μB ∫|m|=0.041 μB
SCF iter  18: F=-43177.010628 eV  dr2=1.04e-11  M=0.000 μB ∫|m|=0.000 μB
SCF converged after 18 iterations
Magnetization: 0.0000 μB (148.0000 up, 148.0000 down)
Absolute magnetization: 0.0000 μB (∫|ρ↑−ρ↓|, with the PAW one-centre terms)
E sigma→0 (E₀):  -43177.010628 eV

Our DFT code, spin-polarised r²SCAN, polymorph S1099, seeded moments: parallel (some lines and columns)
Crystal: 22 atoms, lattice volume = 293.163 Å³
Starting moments: Σ|m| = 22 μB on 22 of 22 sites
SCF iter   1: F=-21584.029768 eV  dr2=1.31e1  M=0.000 μB ∫|m|=1.992 μB
SCF iter   2: F=-21586.590910 eV  dr2=5.86e0  M=0.000 μB ∫|m|=1.489 μB
SCF iter   9: F=-21588.230463 eV  dr2=4.66e-6  M=0.000 μB ∫|m|=0.087 μB
SCF iter  17: F=-21588.231112 eV  dr2=2.81e-11  M=0.000 μB ∫|m|=0.000 μB
SCF converged after 17 iterations
Magnetization: 0.0000 μB (74.0000 up, 74.0000 down)
Absolute magnetization: 0.0000 μB (∫|ρ↑−ρ↓|, with the PAW one-centre terms)
E sigma→0 (E₀):  -21588.231112 eV

Our DFT code, spin-polarised r²SCAN, polymorph S1099, seeded moments: opposed 1 (some lines and columns)
Crystal: 22 atoms, lattice volume = 293.163 Å³
Starting moments: Σ|m| = 22 μB on 22 of 22 sites
SCF iter   1: F=-21583.297200 eV  dr2=1.30e1  M=0.000 μB ∫|m|=3.632 μB
SCF iter   2: F=-21586.106960 eV  dr2=5.84e0  M=0.000 μB ∫|m|=2.905 μB
SCF iter  10: F=-21588.231076 eV  dr2=4.04e-6  M=0.000 μB ∫|m|=0.020 μB
SCF iter  18: F=-21588.231112 eV  dr2=3.91e-12  M=0.000 μB ∫|m|=0.000 μB
SCF converged after 18 iterations
Magnetization: 0.0000 μB (74.0000 up, 74.0000 down)
Absolute magnetization: 0.0000 μB (∫|ρ↑−ρ↓|, with the PAW one-centre terms)
E sigma→0 (E₀):  -21588.231112 eV

Our DFT code, spin-polarised r²SCAN, polymorph S1099, seeded moments: opposed 2 (some lines and columns)
Crystal: 22 atoms, lattice volume = 293.163 Å³
Starting moments: Σ|m| = 22 μB on 22 of 22 sites
SCF iter   1: F=-21583.483003 eV  dr2=1.31e1  M=0.000 μB ∫|m|=2.941 μB
SCF iter   2: F=-21586.252489 eV  dr2=5.85e0  M=0.000 μB ∫|m|=2.330 μB
SCF iter  10: F=-21588.231078 eV  dr2=3.60e-6  M=0.000 μB ∫|m|=0.017 μB
SCF iter  18: F=-21588.231112 eV  dr2=5.69e-12  M=0.000 μB ∫|m|=0.000 μB
SCF converged after 18 iterations
Magnetization: 0.0000 μB (74.0000 up, 74.0000 down)
Absolute magnetization: 0.0000 μB (∫|ρ↑−ρ↓|, with the PAW one-centre terms)
E sigma→0 (E₀):  -21588.231112 eV

Our DFT code, spin-polarised r²SCAN, polymorph S1304, seeded moments: parallel (some lines and columns)
Crystal: 22 atoms, lattice volume = 286.979 Å³
Starting moments: Σ|m| = 22 μB on 22 of 22 sites
SCF iter   1: F=-21584.074313 eV  dr2=1.30e1  M=0.000 μB ∫|m|=1.986 μB
SCF iter   2: F=-21586.592672 eV  dr2=5.81e0  M=0.000 μB ∫|m|=1.485 μB
SCF iter   9: F=-21588.208134 eV  dr2=5.38e-6  M=0.000 μB ∫|m|=0.086 μB
SCF iter  17: F=-21588.208774 eV  dr2=3.33e-11  M=0.000 μB ∫|m|=0.000 μB
SCF converged after 17 iterations
Magnetization: 0.0000 μB (74.0000 up, 74.0000 down)
Absolute magnetization: 0.0000 μB (∫|ρ↑−ρ↓|, with the PAW one-centre terms)
E sigma→0 (E₀):  -21588.208774 eV

Our DFT code, spin-polarised r²SCAN, polymorph S1304, seeded moments: opposed 1 (some lines and columns)
Crystal: 22 atoms, lattice volume = 286.979 Å³
Starting moments: Σ|m| = 22 μB on 22 of 22 sites
SCF iter   1: F=-21583.386475 eV  dr2=1.28e1  M=0.000 μB ∫|m|=3.458 μB
SCF iter   2: F=-21586.140513 eV  dr2=5.79e0  M=0.000 μB ∫|m|=2.768 μB
SCF iter  10: F=-21588.208732 eV  dr2=4.20e-6  M=0.000 μB ∫|m|=0.021 μB
SCF iter  18: F=-21588.208774 eV  dr2=9.17e-12  M=0.000 μB ∫|m|=0.000 μB
SCF converged after 18 iterations
Magnetization: 0.0000 μB (74.0000 up, 74.0000 down)
Absolute magnetization: 0.0000 μB (∫|ρ↑−ρ↓|, with the PAW one-centre terms)
E sigma→0 (E₀):  -21588.208774 eV

Our DFT code, spin-polarised r²SCAN, polymorph S1304, seeded moments: opposed 2 (some lines and columns)
Crystal: 22 atoms, lattice volume = 286.979 Å³
Starting moments: Σ|m| = 22 μB on 22 of 22 sites
SCF iter   1: F=-21583.558265 eV  dr2=1.28e1  M=0.000 μB ∫|m|=3.053 μB
SCF iter   2: F=-21586.244423 eV  dr2=5.79e0  M=0.000 μB ∫|m|=2.429 μB
SCF iter  10: F=-21588.208734 eV  dr2=5.76e-6  M=0.000 μB ∫|m|=0.019 μB
SCF iter  18: F=-21588.208774 eV  dr2=1.25e-11  M=0.000 μB ∫|m|=0.000 μB
SCF converged after 18 iterations
Magnetization: 0.0000 μB (74.0000 up, 74.0000 down)
Absolute magnetization: 0.0000 μB (∫|ρ↑−ρ↓|, with the PAW one-centre terms)
E sigma→0 (E₀):  -21588.208774 eV

Our DFT code, spin-polarised r²SCAN, polymorph S15, seeded moments: parallel (some lines and columns)
Crystal: 44 atoms, lattice volume = 540.948 Å³
Starting moments: Σ|m| = 44 μB on 44 of 44 sites
SCF iter   1: F=-43166.800491 eV  dr2=2.88e1  M=0.000 μB ∫|m|=3.970 μB
SCF iter   2: F=-43172.999772 eV  dr2=1.29e1  M=0.000 μB ∫|m|=2.926 μB
SCF iter   9: F=-43177.022057 eV  dr2=2.05e-5  M=0.000 μB ∫|m|=0.161 μB
SCF iter  17: F=-43177.023169 eV  dr2=1.05e-10  M=0.000 μB ∫|m|=0.000 μB
SCF converged after 17 iterations
Magnetization: 0.0000 μB (148.0000 up, 148.0000 down)
Absolute magnetization: 0.0000 μB (∫|ρ↑−ρ↓|, with the PAW one-centre terms)
E sigma→0 (E₀):  -43177.023169 eV

Our DFT code, spin-polarised r²SCAN, polymorph S15, seeded moments: opposed 1 (some lines and columns)
Crystal: 44 atoms, lattice volume = 540.948 Å³
Starting moments: Σ|m| = 44 μB on 44 of 44 sites
SCF iter   1: F=-43165.630641 eV  dr2=2.86e1  M=0.000 μB ∫|m|=6.323 μB
SCF iter   2: F=-43172.237724 eV  dr2=1.28e1  M=0.000 μB ∫|m|=5.031 μB
SCF iter  10: F=-43177.023037 eV  dr2=2.20e-5  M=0.000 μB ∫|m|=0.051 μB
SCF iter  18: F=-43177.023169 eV  dr2=1.02e-11  M=0.000 μB ∫|m|=0.000 μB
SCF converged after 18 iterations
Magnetization: 0.0000 μB (148.0000 up, 148.0000 down)
Absolute magnetization: 0.0000 μB (∫|ρ↑−ρ↓|, with the PAW one-centre terms)
E sigma→0 (E₀):  -43177.023169 eV

Our DFT code, spin-polarised r²SCAN, polymorph S15, seeded moments: opposed 2 (some lines and columns)
Crystal: 44 atoms, lattice volume = 540.948 Å³
Starting moments: Σ|m| = 44 μB on 44 of 44 sites
SCF iter   1: F=-43165.790172 eV  dr2=2.86e1  M=0.000 μB ∫|m|=5.978 μB
SCF iter   2: F=-43172.332569 eV  dr2=1.28e1  M=0.000 μB ∫|m|=4.736 μB
SCF iter  10: F=-43177.023083 eV  dr2=2.09e-5  M=0.000 μB ∫|m|=0.039 μB
SCF iter  18: F=-43177.023169 eV  dr2=1.18e-11  M=0.000 μB ∫|m|=0.000 μB
SCF converged after 18 iterations
Magnetization: 0.0000 μB (148.0000 up, 148.0000 down)
Absolute magnetization: 0.0000 μB (∫|ρ↑−ρ↓|, with the PAW one-centre terms)
E sigma→0 (E₀):  -43177.023169 eV

Our DFT code, spin-polarised r²SCAN, polymorph S17, seeded moments: parallel (some lines and columns)
Crystal: 22 atoms, lattice volume = 268.842 Å³
Starting moments: Σ|m| = 22 μB on 22 of 22 sites
SCF iter   1: F=-21583.277364 eV  dr2=1.50e1  M=0.000 μB ∫|m|=2.001 μB
SCF iter   2: F=-21586.415223 eV  dr2=6.81e0  M=0.000 μB ∫|m|=1.480 μB
SCF iter   9: F=-21588.503176 eV  dr2=1.10e-5  M=0.000 μB ∫|m|=0.083 μB
SCF iter  17: F=-21588.503775 eV  dr2=7.51e-11  M=0.000 μB ∫|m|=0.000 μB
SCF converged after 17 iterations
Magnetization: 0.0000 μB (74.0000 up, 74.0000 down)
Absolute magnetization: 0.0000 μB (∫|ρ↑−ρ↓|, with the PAW one-centre terms)
E sigma→0 (E₀):  -21588.503775 eV

Our DFT code, spin-polarised r²SCAN, polymorph S17, seeded moments: opposed 1 (some lines and columns)
Crystal: 22 atoms, lattice volume = 268.842 Å³
Starting moments: Σ|m| = 22 μB on 22 of 22 sites
SCF iter   1: F=-21582.676917 eV  dr2=1.49e1  M=0.000 μB ∫|m|=3.294 μB
SCF iter   2: F=-21586.015597 eV  dr2=6.78e0  M=0.000 μB ∫|m|=2.627 μB
SCF iter  10: F=-21588.503726 eV  dr2=9.87e-6  M=0.000 μB ∫|m|=0.021 μB
SCF iter  18: F=-21588.503775 eV  dr2=2.49e-12  M=0.000 μB ∫|m|=0.000 μB
SCF converged after 18 iterations
Magnetization: 0.0000 μB (74.0000 up, 74.0000 down)
Absolute magnetization: 0.0000 μB (∫|ρ↑−ρ↓|, with the PAW one-centre terms)
E sigma→0 (E₀):  -21588.503775 eV

Our DFT code, spin-polarised r²SCAN, polymorph S17, seeded moments: opposed 2 (some lines and columns)
Crystal: 22 atoms, lattice volume = 268.842 Å³
Starting moments: Σ|m| = 22 μB on 22 of 22 sites
SCF iter   1: F=-21582.767821 eV  dr2=1.49e1  M=0.000 μB ∫|m|=3.058 μB
SCF iter   2: F=-21586.070797 eV  dr2=6.79e0  M=0.000 μB ∫|m|=2.433 μB
SCF iter  10: F=-21588.503724 eV  dr2=1.35e-5  M=0.000 μB ∫|m|=0.021 μB
SCF iter  18: F=-21588.503775 eV  dr2=7.65e-12  M=0.000 μB ∫|m|=0.000 μB
SCF converged after 18 iterations
Magnetization: 0.0000 μB (74.0000 up, 74.0000 down)
Absolute magnetization: 0.0000 μB (∫|ρ↑−ρ↓|, with the PAW one-centre terms)
E sigma→0 (E₀):  -21588.503775 eV

Our DFT code, spin-polarised r²SCAN, polymorph S18, seeded moments: parallel (some lines and columns)
Crystal: 22 atoms, lattice volume = 262.534 Å³
Starting moments: Σ|m| = 22 μB on 22 of 22 sites
SCF iter   1: F=-21583.429420 eV  dr2=1.44e1  M=0.000 μB ∫|m|=1.989 μB
SCF iter   2: F=-21586.535372 eV  dr2=6.46e0  M=0.000 μB ∫|m|=1.464 μB
SCF iter   9: F=-21588.540578 eV  dr2=1.04e-5  M=0.000 μB ∫|m|=0.081 μB
SCF iter  17: F=-21588.541135 eV  dr2=6.87e-11  M=0.000 μB ∫|m|=0.000 μB
SCF converged after 17 iterations
Magnetization: 0.0000 μB (74.0000 up, 74.0000 down)
Absolute magnetization: 0.0000 μB (∫|ρ↑−ρ↓|, with the PAW one-centre terms)
E sigma→0 (E₀):  -21588.541135 eV

Our DFT code, spin-polarised r²SCAN, polymorph S18, seeded moments: opposed 1 (some lines and columns)
Crystal: 22 atoms, lattice volume = 262.534 Å³
Starting moments: Σ|m| = 22 μB on 22 of 22 sites
SCF iter   1: F=-21582.836486 eV  dr2=1.42e1  M=0.000 μB ∫|m|=3.333 μB
SCF iter   2: F=-21586.122848 eV  dr2=6.44e0  M=0.000 μB ∫|m|=2.671 μB
SCF iter  10: F=-21588.541096 eV  dr2=1.86e-5  M=0.000 μB ∫|m|=0.017 μB
SCF iter  18: F=-21588.541135 eV  dr2=3.38e-12  M=0.000 μB ∫|m|=0.000 μB
SCF converged after 18 iterations
Magnetization: 0.0000 μB (74.0000 up, 74.0000 down)
Absolute magnetization: 0.0000 μB (∫|ρ↑−ρ↓|, with the PAW one-centre terms)
E sigma→0 (E₀):  -21588.541135 eV

Our DFT code, spin-polarised r²SCAN, polymorph S18, seeded moments: opposed 2 (some lines and columns)
Crystal: 22 atoms, lattice volume = 262.534 Å³
Starting moments: Σ|m| = 22 μB on 22 of 22 sites
SCF iter   1: F=-21582.890404 eV  dr2=1.43e1  M=0.000 μB ∫|m|=2.952 μB
SCF iter   2: F=-21586.199314 eV  dr2=6.45e0  M=0.000 μB ∫|m|=2.339 μB
SCF iter  10: F=-21588.541101 eV  dr2=1.89e-5  M=0.000 μB ∫|m|=0.015 μB
SCF iter  18: F=-21588.541135 eV  dr2=3.30e-12  M=0.000 μB ∫|m|=0.000 μB
SCF converged after 18 iterations
Magnetization: 0.0000 μB (74.0000 up, 74.0000 down)
Absolute magnetization: 0.0000 μB (∫|ρ↑−ρ↓|, with the PAW one-centre terms)
E sigma→0 (E₀):  -21588.541135 eV

Our DFT code, spin-polarised r²SCAN, polymorph S2 (state F3-1), seeded moments: parallel (some lines and columns)
Crystal: 44 atoms, lattice volume = 534.902 Å³
Starting moments: Σ|m| = 44 μB on 44 of 44 sites
SCF iter   1: F=-43167.085244 eV  dr2=2.84e1  M=0.000 μB ∫|m|=3.966 μB
SCF iter   2: F=-43173.078835 eV  dr2=1.27e1  M=0.000 μB ∫|m|=2.925 μB
SCF iter   9: F=-43177.014600 eV  dr2=1.62e-5  M=0.000 μB ∫|m|=0.160 μB
SCF iter  17: F=-43177.015706 eV  dr2=7.54e-11  M=0.000 μB ∫|m|=0.000 μB
SCF converged after 17 iterations
Magnetization: 0.0000 μB (148.0000 up, 148.0000 down)
Absolute magnetization: 0.0000 μB (∫|ρ↑−ρ↓|, with the PAW one-centre terms)
E sigma→0 (E₀):  -43177.015706 eV

Our DFT code, spin-polarised r²SCAN, polymorph S2 (state F3-1), seeded moments: opposed 1 (some lines and columns)
Crystal: 44 atoms, lattice volume = 534.902 Å³
Starting moments: Σ|m| = 44 μB on 44 of 44 sites
SCF iter   1: F=-43165.935956 eV  dr2=2.81e1  M=0.000 μB ∫|m|=6.510 μB
SCF iter   2: F=-43172.297700 eV  dr2=1.27e1  M=0.000 μB ∫|m|=5.192 μB
SCF iter  10: F=-43177.015620 eV  dr2=1.49e-5  M=0.000 μB ∫|m|=0.041 μB
SCF iter  18: F=-43177.015706 eV  dr2=4.94e-12  M=0.000 μB ∫|m|=0.000 μB
SCF converged after 18 iterations
Magnetization: 0.0000 μB (148.0000 up, 148.0000 down)
Absolute magnetization: 0.0000 μB (∫|ρ↑−ρ↓|, with the PAW one-centre terms)
E sigma→0 (E₀):  -43177.015706 eV

Our DFT code, spin-polarised r²SCAN, polymorph S2 (state F3-1), seeded moments: opposed 2 (some lines and columns)
Crystal: 44 atoms, lattice volume = 534.902 Å³
Starting moments: Σ|m| = 44 μB on 44 of 44 sites
SCF iter   1: F=-43166.183972 eV  dr2=2.81e1  M=0.000 μB ∫|m|=5.709 μB
SCF iter   2: F=-43172.465020 eV  dr2=1.27e1  M=0.000 μB ∫|m|=4.524 μB
SCF iter   9: F=-43177.012981 eV  dr2=3.30e-5  M=0.000 μB ∫|m|=0.237 μB
SCF iter  17: F=-43177.015706 eV  dr2=1.43e-10  M=0.000 μB ∫|m|=0.000 μB
SCF converged after 17 iterations
Magnetization: 0.0000 μB (148.0000 up, 148.0000 down)
Absolute magnetization: 0.0000 μB (∫|ρ↑−ρ↓|, with the PAW one-centre terms)
E sigma→0 (E₀):  -43177.015706 eV

Our DFT code, spin-polarised r²SCAN, polymorph S59, seeded moments: parallel (some lines and columns)
Crystal: 44 atoms, lattice volume = 537.166 Å³
Starting moments: Σ|m| = 44 μB on 44 of 44 sites
SCF iter   1: F=-43167.220558 eV  dr2=2.84e1  M=0.000 μB ∫|m|=4.013 μB
SCF iter   2: F=-43173.095253 eV  dr2=1.28e1  M=0.000 μB ∫|m|=2.958 μB
SCF iter   9: F=-43176.966057 eV  dr2=2.36e-5  M=0.000 μB ∫|m|=0.163 μB
SCF iter  17: F=-43176.967180 eV  dr2=1.63e-10  M=0.000 μB ∫|m|=0.000 μB
SCF converged after 17 iterations
Magnetization: 0.0000 μB (148.0000 up, 148.0000 down)
Absolute magnetization: 0.0000 μB (∫|ρ↑−ρ↓|, with the PAW one-centre terms)
E sigma→0 (E₀):  -43176.967180 eV

Our DFT code, spin-polarised r²SCAN, polymorph S59, seeded moments: opposed 1 (some lines and columns)
Crystal: 44 atoms, lattice volume = 537.166 Å³
Starting moments: Σ|m| = 44 μB on 44 of 44 sites
SCF iter   1: F=-43166.030566 eV  dr2=2.81e1  M=0.000 μB ∫|m|=6.594 μB
SCF iter   2: F=-43172.293569 eV  dr2=1.28e1  M=0.000 μB ∫|m|=5.254 μB
SCF iter  10: F=-43176.967110 eV  dr2=2.99e-5  M=0.000 μB ∫|m|=0.033 μB
SCF iter  18: F=-43176.967180 eV  dr2=3.88e-12  M=0.000 μB ∫|m|=0.000 μB
SCF converged after 18 iterations
Magnetization: 0.0000 μB (148.0000 up, 148.0000 down)
Absolute magnetization: 0.0000 μB (∫|ρ↑−ρ↓|, with the PAW one-centre terms)
E sigma→0 (E₀):  -43176.967180 eV

Our DFT code, spin-polarised r²SCAN, polymorph S59, seeded moments: opposed 2 (some lines and columns)
Crystal: 44 atoms, lattice volume = 537.166 Å³
Starting moments: Σ|m| = 44 μB on 44 of 44 sites
SCF iter   1: F=-43166.171788 eV  dr2=2.82e1  M=0.000 μB ∫|m|=6.139 μB
SCF iter   2: F=-43172.401189 eV  dr2=1.28e1  M=0.000 μB ∫|m|=4.882 μB
SCF iter  10: F=-43176.967097 eV  dr2=2.55e-5  M=0.000 μB ∫|m|=0.037 μB
SCF iter  18: F=-43176.967180 eV  dr2=8.34e-12  M=0.000 μB ∫|m|=0.000 μB
SCF converged after 18 iterations
Magnetization: 0.0000 μB (148.0000 up, 148.0000 down)
Absolute magnetization: 0.0000 μB (∫|ρ↑−ρ↓|, with the PAW one-centre terms)
E sigma→0 (E₀):  -43176.967180 eV
